# The insertion of one atom for F1-1: Ga2Ir3Pb3O12

Its self-consistent runs, the preliminary ones and those for corrections included. Energies and band edges depend on the cutoff and k-points, and different programs and functionals share no zero
| Program | Functional | Cutoff (eV) | Cell | Å³/atom | k-points | Energy (eV) | Pressure (GPa) | Largest force (eV/Å) |
| --- | --- | --- | --- | --- | --- | --- | --- | --- |
| VASP | r2scan+rvv10 | 600 | Pb3Ga2Ir3O12Li1 | 12.619 | 19 | −446.19855 | −9.872 | 1.2461 |
| VASP | r2scan+rvv10 (spin) | 600 | Pb3Ga2Ir3O12Li1 | 12.619 | 19 | −446.20096 | −9.821 | 1.2434 |
| VASP | r2scan+rvv10 (spin) | 600 | Pb3Ga2Ir3O12Li1 | 11.918 | 19 | −447.02050 | 0.008 | 0.0134 |
| VASP | r2scan+rvv10 (spin) | 600 | Pb3Ga2Ir3O12Li1 | 11.918 | 19 | −447.02050 | 0.006 | 0.0135 |
| VASP | r2scan+rvv10 | 600 | Pb3Ga2Ir3O12Li1 | 12.895 | 19 | −445.92464 | −9.912 | 1.2693 |
| VASP | r2scan+rvv10 (spin) | 600 | Pb3Ga2Ir3O12Li1 | 12.895 | 19 | −445.92480 | −9.885 | 1.2690 |
| VASP | r2scan+rvv10 (spin) | 600 | Pb3Ga2Ir3O12Li1 | 12.895 | 19 | −445.93029 | −9.865 | 1.2788 |
| VASP | r2scan+rvv10 (spin) | 600 | Pb3Ga2Ir3O12Li1 | 12.132 | 19 | −446.84936 | 0.059 | 0.0326 |
| VASP | r2scan+rvv10 (spin) | 600 | Pb3Ga2Ir3O12Li1 | 12.133 | 19 | −446.84932 | 0.052 | 0.0365 |
| VASP | r2scan+rvv10 | 600 | Pb3Ga2Ir3O12Li1 | 11.920 | 19 | −447.02065 | 0.007 | 0.0075 |
| VASP | r2scan+rvv10 | 600 | Pb3Ga2Ir3O12Li1 | 11.920 | 61 | −447.01989 | 0.003 | 0.0243 |
| VASP | r2scan+rvv10 | 600 | Pb3Ga2Ir3O12 | 12.212 | 19 | −441.32570 | 0.048 | 0.0023 |
| VASP | r2scan+rvv10 | 600 | Pb3Ga2Ir3O12 | 12.212 | 61 | −441.29951 | 0.001 | 0.0803 |
